# Tests for magnetic moments: Ca3Cr2Ga2O3F18

The nominal charges in Ca3Cr2Ga2O3F18 are Ca +2, Cr +6, Ga +3, O -2 and F -1.

Our DFT code, spin-polarised r²SCAN+U with U in eV of Cr 4.27, polymorph F2 (state F2-12), seeded moments: free atoms (some lines and columns)
Crystal: 56 atoms, lattice volume = 765.283 Å³
Starting moments: Σ|m| = 11.44 μB on 10 of 56 sites
SCF iter   1: F=-72046.685698 eV  dr2=2.28e2  M=12.000 μB ∫|m|=13.590 μB
SCF iter   2: F=-72201.309945 eV  dr2=4.36e1  M=12.000 μB ∫|m|=14.194 μB
SCF iter  10: F=-72221.651790 eV  dr2=1.15e-2  M=12.000 μB ∫|m|=14.431 μB
SCF iter  18: F=-72221.667563 eV  dr2=3.65e-6  M=12.000 μB ∫|m|=14.548 μB
SCF converged after 18 iterations
Magnetization: 12.0000 μB (234.0000 up, 222.0000 down)
Absolute magnetization: 14.5769 μB (∫|ρ↑−ρ↓|, with the PAW one-centre terms)
E sigma→0 (E₀):  -72221.667563 eV

Our DFT code, spin-polarised r²SCAN+U with U in eV of Cr 4.27, polymorph F2 (state F2-12), seeded moments: nominal charges (some lines and columns)
Crystal: 56 atoms, lattice volume = 765.283 Å³
Starting moments: Σ|m| = 3.89 μB on 6 of 56 sites
SCF iter   1: dr2=2.51e2  M=0.021 μB ∫|m|=0.472 μB
SCF iter   2: dr2=2.79e2  M=0.157 μB ∫|m|=0.654 μB
SCF iter  18: F=-72205.424465 eV  dr2=2.06e1  M=-4.000 μB ∫|m|=11.353 μB
SCF iter  34: F=-72221.666914 eV  dr2=4.52e-5  M=-4.000 μB ∫|m|=14.567 μB
SCF converged after 34 iterations
Magnetization: -4.0000 μB (226.0000 up, 230.0000 down)
Absolute magnetization: 14.5954 μB (∫|ρ↑−ρ↓|, with the PAW one-centre terms)
E sigma→0 (E₀):  -72221.666914 eV

Our DFT code, spin-polarised r²SCAN+U with U in eV of Cr 4.27, polymorph F2 (state F2-12), seeded moments: last state (some lines and columns)
Crystal: 56 atoms, lattice volume = 765.283 Å³
Starting moments: Σ|m| = 11.31 μB on 10 of 56 sites
SCF iter   1: dr2=2.05e2  M=12.000 μB ∫|m|=13.176 μB
SCF iter   2: dr2=1.14e2  M=8.000 μB ∫|m|=10.670 μB
SCF iter  10: F=-72221.604099 eV  dr2=8.58e-2  M=12.000 μB ∫|m|=14.354 μB
SCF iter  19: F=-72221.667578 eV  dr2=3.90e-6  M=12.000 μB ∫|m|=14.556 μB
SCF converged after 19 iterations
Magnetization: 12.0000 μB (234.0000 up, 222.0000 down)
Absolute magnetization: 14.5849 μB (∫|ρ↑−ρ↓|, with the PAW one-centre terms)
E sigma→0 (E₀):  -72221.667578 eV

Our DFT code, spin-polarised r²SCAN+U with U in eV of Cr 4.35, polymorph F3 (state F3-4), seeded moments: free atoms (some lines and columns)
Crystal: 28 atoms, lattice volume = 367.668 Å³
Starting moments: Σ|m| = 5.79 μB on 5 of 28 sites
SCF iter   1: F=-36031.517490 eV  dr2=1.04e2  M=6.000 μB ∫|m|=6.832 μB
SCF iter   2: F=-36075.024994 eV  dr2=4.96e1  M=4.000 μB ∫|m|=5.305 μB
SCF iter   9: F=-36110.582090 eV  dr2=1.80e-2  M=6.000 μB ∫|m|=7.445 μB
SCF iter  17: F=-36110.595224 eV  dr2=6.63e-6  M=6.000 μB ∫|m|=7.642 μB
SCF converged after 17 iterations
Magnetization: 6.0000 μB (117.0000 up, 111.0000 down)
Absolute magnetization: 7.6560 μB (∫|ρ↑−ρ↓|, with the PAW one-centre terms)
E sigma→0 (E₀):  -36110.595224 eV

Our DFT code, spin-polarised r²SCAN+U with U in eV of Cr 4.35, polymorph F3 (state F3-4), seeded moments: nominal charges (some lines and columns)
Crystal: 28 atoms, lattice volume = 367.668 Å³
Starting moments: Σ|m| = 1.98 μB on 3 of 28 sites
SCF iter   1: dr2=1.30e2  M=0.015 μB ∫|m|=0.266 μB
SCF iter   2: dr2=1.68e2  M=0.000 μB ∫|m|=0.319 μB
SCF iter  20: F=-35993.174016 eV  dr2=1.42e2  M=0.000 μB ∫|m|=0.070 μB
SCF iter  39: F=-36109.304222 eV  dr2=4.05e-8  M=2.000 μB ∫|m|=6.227 μB
SCF converged after 39 iterations
Magnetization: 2.0000 μB (115.0000 up, 113.0000 down)
Absolute magnetization: 6.5895 μB (∫|ρ↑−ρ↓|, with the PAW one-centre terms)
E sigma→0 (E₀):  -36109.304222 eV

Our DFT code, spin-polarised r²SCAN+U with U in eV of Cr 4.35, polymorph F3 (state F3-4), seeded moments: last state (some lines and columns)
Crystal: 28 atoms, lattice volume = 367.668 Å³
Starting moments: Σ|m| = 5.94 μB on 5 of 28 sites
SCF iter   1: dr2=9.42e1  M=6.000 μB ∫|m|=6.601 μB
SCF iter   2: dr2=4.79e1  M=4.000 μB ∫|m|=5.529 μB
SCF iter   8: dr2=3.60e-2  M=6.000 μB ∫|m|=7.551 μB
SCF iter  15: F=-36110.595209 eV  dr2=1.39e-5  M=6.000 μB ∫|m|=7.638 μB
SCF converged after 15 iterations
Magnetization: 6.0000 μB (117.0000 up, 111.0000 down)
Absolute magnetization: 7.6520 μB (∫|ρ↑−ρ↓|, with the PAW one-centre terms)
E sigma→0 (E₀):  -36110.595209 eV

Our DFT code, spin-polarised r²SCAN+U with U in eV of Cr 4.34, polymorph S16, seeded moments: free atoms (some lines and columns)
Crystal: 28 atoms, lattice volume = 376.093 Å³
Starting moments: Σ|m| = 5.82 μB on 5 of 28 sites
SCF iter   1: F=-36023.502153 eV  dr2=1.15e2  M=6.000 μB ∫|m|=7.085 μB
SCF iter   2: F=-36070.725064 eV  dr2=5.51e1  M=4.000 μB ∫|m|=5.296 μB
SCF iter  10: F=-36110.682504 eV  dr2=1.07e-1  M=6.000 μB ∫|m|=7.656 μB
SCF iter  18: F=-36110.721805 eV  dr2=5.86e-6  M=6.000 μB ∫|m|=7.735 μB
SCF converged after 18 iterations
Magnetization: 6.0000 μB (117.0000 up, 111.0000 down)
Absolute magnetization: 7.7497 μB (∫|ρ↑−ρ↓|, with the PAW one-centre terms)
E sigma→0 (E₀):  -36110.721805 eV

Our DFT code, spin-polarised r²SCAN+U with U in eV of Cr 4.34, polymorph S16, seeded moments: nominal charges (some lines and columns)
Crystal: 28 atoms, lattice volume = 376.093 Å³
Starting moments: Σ|m| = 1.99 μB on 3 of 28 sites
SCF iter   1: dr2=9.07e1  M=0.169 μB ∫|m|=0.346 μB
SCF iter   2: dr2=1.32e2  M=0.000 μB ∫|m|=0.247 μB
SCF iter  12: F=-36110.486870 eV  dr2=1.10e-1  M=-2.000 μB ∫|m|=6.461 μB
SCF iter  23: F=-36110.709951 eV  dr2=2.43e-5  M=-2.000 μB ∫|m|=7.709 μB
SCF converged after 23 iterations
Magnetization: -2.0000 μB (113.0000 up, 115.0000 down)
Absolute magnetization: 7.7234 μB (∫|ρ↑−ρ↓|, with the PAW one-centre terms)
E sigma→0 (E₀):  -36110.709951 eV

Our DFT code, spin-polarised r²SCAN+U with U in eV of Cr 4.34, polymorph S16, seeded moments: last state (some lines and columns)
Crystal: 28 atoms, lattice volume = 376.093 Å³
Starting moments: Σ|m| = 6.01 μB on 5 of 28 sites
SCF iter   1: dr2=9.98e1  M=6.000 μB ∫|m|=6.670 μB
SCF iter   2: dr2=4.19e1  M=4.373 μB ∫|m|=5.857 μB
SCF iter   9: dr2=6.35e-2  M=6.000 μB ∫|m|=7.635 μB
SCF iter  17: F=-36110.721813 eV  dr2=8.44e-6  M=6.000 μB ∫|m|=7.721 μB
SCF converged after 17 iterations
Magnetization: 6.0000 μB (117.0000 up, 111.0000 down)
Absolute magnetization: 7.7355 μB (∫|ρ↑−ρ↓|, with the PAW one-centre terms)
E sigma→0 (E₀):  -36110.721813 eV

Our DFT code, spin-polarised r²SCAN+U with U in eV of Cr 4.32, polymorph S28, seeded moments: free atoms (some lines and columns)
Crystal: 28 atoms, lattice volume = 359.089 Å³
Starting moments: Σ|m| = 5.77 μB on 5 of 28 sites
SCF iter   1: F=-36032.005239 eV  dr2=1.03e2  M=6.000 μB ∫|m|=7.014 μB
SCF iter   2: F=-36073.581878 eV  dr2=5.31e1  M=3.977 μB ∫|m|=5.300 μB
SCF iter   9: F=-36110.668547 eV  dr2=1.32e-2  M=6.000 μB ∫|m|=7.379 μB
SCF iter  17: F=-36110.677532 eV  dr2=5.05e-6  M=6.000 μB ∫|m|=7.514 μB
SCF converged after 17 iterations
Magnetization: 6.0000 μB (117.0000 up, 111.0000 down)
Absolute magnetization: 7.5282 μB (∫|ρ↑−ρ↓|, with the PAW one-centre terms)
E sigma→0 (E₀):  -36110.677532 eV

Our DFT code, spin-polarised r²SCAN+U with U in eV of Cr 4.32, polymorph S28, seeded moments: nominal charges (some lines and columns)
Crystal: 28 atoms, lattice volume = 359.089 Å³
Starting moments: Σ|m| = 1.96 μB on 3 of 28 sites
SCF iter   1: dr2=5.15e1  M=2.027 μB ∫|m|=2.078 μB
SCF iter   2: dr2=5.66e1  M=2.139 μB ∫|m|=2.264 μB
SCF iter  19: F=-36110.639234 eV  dr2=3.69e-3  M=6.000 μB ∫|m|=6.916 μB
SCF iter  37: F=-36110.677545 eV  dr2=8.03e-6  M=6.000 μB ∫|m|=7.523 μB
SCF converged after 37 iterations
Magnetization: 6.0000 μB (117.0000 up, 111.0000 down)
Absolute magnetization: 7.5367 μB (∫|ρ↑−ρ↓|, with the PAW one-centre terms)
E sigma→0 (E₀):  -36110.677545 eV

Our DFT code, spin-polarised r²SCAN+U with U in eV of Cr 4.32, polymorph S28, seeded moments: last state (some lines and columns)
Crystal: 28 atoms, lattice volume = 359.089 Å³
Starting moments: Σ|m| = 5.84 μB on 5 of 28 sites
SCF iter   1: dr2=9.17e1  M=6.000 μB ∫|m|=6.560 μB
SCF iter   2: dr2=4.83e1  M=4.000 μB ∫|m|=5.477 μB
SCF iter   8: dr2=3.73e-2  M=6.000 μB ∫|m|=7.444 μB
SCF iter  15: F=-36110.677526 eV  dr2=1.06e-5  M=6.000 μB ∫|m|=7.513 μB
SCF converged after 15 iterations
Magnetization: 6.0000 μB (117.0000 up, 111.0000 down)
Absolute magnetization: 7.5265 μB (∫|ρ↑−ρ↓|, with the PAW one-centre terms)
E sigma→0 (E₀):  -36110.677526 eV

Our DFT code, spin-polarised r²SCAN+U with U in eV of Cr 4.27, polymorph S31, seeded moments: free atoms (some lines and columns)
Crystal: 28 atoms, lattice volume = 382.513 Å³
Starting moments: Σ|m| = 3.99 μB on 5 of 28 sites
SCF iter   1: F=-36017.207710 eV  dr2=1.20e2  M=6.000 μB ∫|m|=6.338 μB
SCF iter   2: F=-36045.462478 eV  dr2=8.24e1  M=2.000 μB ∫|m|=3.137 μB
SCF iter   9: F=-36110.752912 eV  dr2=2.47e-1  M=6.000 μB ∫|m|=7.244 μB
SCF iter  17: F=-36110.836349 eV  dr2=1.69e-5  M=6.000 μB ∫|m|=7.284 μB
SCF converged after 17 iterations
Magnetization: 6.0000 μB (117.0000 up, 111.0000 down)
Absolute magnetization: 7.2982 μB (∫|ρ↑−ρ↓|, with the PAW one-centre terms)
E sigma→0 (E₀):  -36110.836349 eV

Our DFT code, spin-polarised r²SCAN+U with U in eV of Cr 4.27, polymorph S31, seeded moments: nominal charges (some lines and columns)
Crystal: 28 atoms, lattice volume = 382.513 Å³
Starting moments: Σ|m| = 1.94 μB on 3 of 28 sites
SCF iter   1: dr2=9.48e1  M=0.029 μB ∫|m|=0.240 μB
SCF iter   2: dr2=1.23e2  M=0.000 μB ∫|m|=0.257 μB
SCF iter  12: F=-36110.681519 eV  dr2=1.32e-1  M=4.000 μB ∫|m|=6.467 μB
SCF iter  23: F=-36110.834039 eV  dr2=9.82e-6  M=4.000 μB ∫|m|=7.271 μB
SCF converged after 23 iterations
Magnetization: 4.0000 μB (116.0000 up, 112.0000 down)
Absolute magnetization: 7.2854 μB (∫|ρ↑−ρ↓|, with the PAW one-centre terms)
E sigma→0 (E₀):  -36110.834039 eV

Our DFT code, spin-polarised r²SCAN+U with U in eV of Cr 4.27, polymorph S31, seeded moments: last state (some lines and columns)
Crystal: 28 atoms, lattice volume = 382.513 Å³
Starting moments: Σ|m| = 5.68 μB on 5 of 28 sites
SCF iter   1: dr2=1.03e2  M=6.000 μB ∫|m|=6.593 μB
SCF iter   2: dr2=5.06e1  M=4.000 μB ∫|m|=5.307 μB
SCF iter   8: dr2=3.64e-2  M=6.000 μB ∫|m|=7.238 μB
SCF iter  15: F=-36110.836352 eV  dr2=1.02e-5  M=6.000 μB ∫|m|=7.271 μB
SCF converged after 15 iterations
Magnetization: 6.0000 μB (117.0000 up, 111.0000 down)
Absolute magnetization: 7.2854 μB (∫|ρ↑−ρ↓|, with the PAW one-centre terms)
E sigma→0 (E₀):  -36110.836352 eV

Our DFT code, spin-polarised r²SCAN+U with U in eV of Cr 4.3, polymorph S41, seeded moments: free atoms (some lines and columns)
Crystal: 56 atoms, lattice volume = 760.193 Å³
Starting moments: Σ|m| = 11.56 μB on 10 of 56 sites
SCF iter   1: F=-72041.697417 eV  dr2=2.34e2  M=12.000 μB ∫|m|=13.784 μB
SCF iter   2: F=-72175.447451 eV  dr2=7.10e1  M=9.962 μB ∫|m|=12.382 μB
SCF iter  12: F=-72221.303404 eV  dr2=6.86e-1  M=12.000 μB ∫|m|=15.044 μB
SCF iter  23: F=-72221.530554 eV  dr2=1.51e-5  M=12.000 μB ∫|m|=15.033 μB
SCF converged after 23 iterations
Magnetization: 12.0000 μB (234.0000 up, 222.0000 down)
Absolute magnetization: 15.0612 μB (∫|ρ↑−ρ↓|, with the PAW one-centre terms)
E sigma→0 (E₀):  -72221.530554 eV

Our DFT code, spin-polarised r²SCAN+U with U in eV of Cr 4.3, polymorph S41, seeded moments: nominal charges (some lines and columns)
Crystal: 56 atoms, lattice volume = 760.193 Å³
Starting moments: Σ|m| = 3.95 μB on 6 of 56 sites
SCF iter   1: dr2=3.36e2  M=0.962 μB ∫|m|=1.283 μB
SCF iter   2: dr2=5.34e2  M=3.985 μB ∫|m|=4.139 μB
SCF iter  17: F=-72003.829828 eV  dr2=2.17e2  M=2.000 μB ∫|m|=2.204 μB
SCF iter  32: F=-72220.234246 eV  dr2=3.01e-8  M=2.000 μB ∫|m|=13.618 μB
SCF converged after 32 iterations
Magnetization: 2.0000 μB (229.0000 up, 227.0000 down)
Absolute magnetization: 13.9985 μB (∫|ρ↑−ρ↓|, with the PAW one-centre terms)
E sigma→0 (E₀):  -72220.234246 eV

Our DFT code, spin-polarised r²SCAN+U with U in eV of Cr 4.3, polymorph S41, seeded moments: last state (some lines and columns)
Crystal: 56 atoms, lattice volume = 760.193 Å³
Starting moments: Σ|m| = 11.71 μB on 10 of 56 sites
SCF iter   1: dr2=2.05e2  M=12.000 μB ∫|m|=13.190 μB
SCF iter   2: dr2=1.16e2  M=8.000 μB ∫|m|=10.968 μB
SCF iter   9: dr2=1.14e-1  M=12.000 μB ∫|m|=14.826 μB
SCF iter  17: F=-72221.530534 eV  dr2=2.22e-5  M=12.000 μB ∫|m|=15.016 μB
SCF converged after 17 iterations
Magnetization: 12.0000 μB (234.0000 up, 222.0000 down)
Absolute magnetization: 15.0434 μB (∫|ρ↑−ρ↓|, with the PAW one-centre terms)
E sigma→0 (E₀):  -72221.530534 eV

Our DFT code, spin-polarised r²SCAN+U with U in eV of Cr 4.33, polymorph S43, seeded moments: free atoms (some lines and columns)
Crystal: 56 atoms, lattice volume = 749.275 Å³
Starting moments: Σ|m| = 11.68 μB on 10 of 56 sites
SCF iter   1: F=-72050.636115 eV  dr2=2.26e2  M=12.000 μB ∫|m|=14.097 μB
SCF iter   2: F=-72129.459331 eV  dr2=1.23e2  M=8.000 μB ∫|m|=10.671 μB
SCF iter  11: F=-72221.294659 eV  dr2=8.15e-2  M=12.000 μB ∫|m|=15.100 μB
SCF iter  21: F=-72221.364374 eV  dr2=5.24e-6  M=12.000 μB ∫|m|=15.527 μB
SCF converged after 21 iterations
Magnetization: 12.0000 μB (234.0000 up, 222.0000 down)
Absolute magnetization: 15.5549 μB (∫|ρ↑−ρ↓|, with the PAW one-centre terms)
E sigma→0 (E₀):  -72221.364374 eV

Our DFT code, spin-polarised r²SCAN+U with U in eV of Cr 4.33, polymorph S43, seeded moments: nominal charges (some lines and columns)
Crystal: 56 atoms, lattice volume = 749.275 Å³
Starting moments: Σ|m| = 4 μB on 6 of 56 sites
SCF iter   1: dr2=4.94e2  M=0.025 μB ∫|m|=0.449 μB
SCF iter   2: dr2=9.20e2  M=5.701 μB ∫|m|=6.310 μB
SCF iter  20: F=-72210.748155 eV  dr2=9.71e0  M=3.039 μB ∫|m|=10.490 μB
SCF iter  39: F=-72221.351203 eV  dr2=1.09e-5  M=4.000 μB ∫|m|=15.536 μB
SCF converged after 39 iterations
Magnetization: 4.0000 μB (230.0000 up, 226.0000 down)
Absolute magnetization: 15.5645 μB (∫|ρ↑−ρ↓|, with the PAW one-centre terms)
E sigma→0 (E₀):  -72221.351203 eV

Our DFT code, spin-polarised r²SCAN+U with U in eV of Cr 4.33, polymorph S43, seeded moments: last state (some lines and columns)
Crystal: 56 atoms, lattice volume = 749.275 Å³
Starting moments: Σ|m| = 12.11 μB on 10 of 56 sites
SCF iter   1: dr2=1.97e2  M=12.000 μB ∫|m|=13.214 μB
SCF iter   2: dr2=6.05e1  M=10.637 μB ∫|m|=12.796 μB
SCF iter  14: F=-72221.135905 eV  dr2=5.23e-1  M=12.000 μB ∫|m|=15.381 μB
SCF iter  26: F=-72221.364371 eV  dr2=4.22e-6  M=12.000 μB ∫|m|=15.539 μB
SCF converged after 26 iterations
Magnetization: 12.0000 μB (234.0000 up, 222.0000 down)
Absolute magnetization: 15.5674 μB (∫|ρ↑−ρ↓|, with the PAW one-centre terms)
E sigma→0 (E₀):  -72221.364371 eV

Our DFT code, spin-polarised r²SCAN+U with U in eV of Cr 4.33, polymorph S51, seeded moments: free atoms (some lines and columns)
Crystal: 28 atoms, lattice volume = 384.772 Å³
Starting moments: Σ|m| = 5.91 μB on 5 of 28 sites
SCF iter   1: F=-36024.012620 eV  dr2=1.13e2  M=6.000 μB ∫|m|=7.130 μB
SCF iter   2: F=-36068.613915 eV  dr2=5.78e1  M=4.000 μB ∫|m|=5.385 μB
SCF iter   9: F=-36110.626975 eV  dr2=1.79e-2  M=6.000 μB ∫|m|=7.716 μB
SCF iter  16: F=-36110.644226 eV  dr2=1.53e-5  M=6.000 μB ∫|m|=7.950 μB
SCF converged after 16 iterations
Magnetization: 6.0000 μB (117.0000 up, 111.0000 down)
Absolute magnetization: 7.9641 μB (∫|ρ↑−ρ↓|, with the PAW one-centre terms)
E sigma→0 (E₀):  -36110.644226 eV

Our DFT code, spin-polarised r²SCAN+U with U in eV of Cr 4.33, polymorph S51, seeded moments: nominal charges (some lines and columns)
Crystal: 28 atoms, lattice volume = 384.772 Å³
Starting moments: Σ|m| = 2.03 μB on 3 of 28 sites
SCF iter   1: dr2=8.50e1  M=0.642 μB ∫|m|=0.792 μB
SCF iter   2: dr2=1.08e2  M=0.003 μB ∫|m|=0.279 μB
SCF iter  14: F=-36110.310286 eV  dr2=2.35e-1  M=0.000 μB ∫|m|=6.332 μB
SCF iter  27: F=-36110.644512 eV  dr2=1.07e-5  M=0.000 μB ∫|m|=7.945 μB
SCF converged after 27 iterations
Magnetization: 0.0000 μB (114.0000 up, 114.0000 down)
Absolute magnetization: 7.9589 μB (∫|ρ↑−ρ↓|, with the PAW one-centre terms)
E sigma→0 (E₀):  -36110.644512 eV

Our DFT code, spin-polarised r²SCAN+U with U in eV of Cr 4.33, polymorph S51, seeded moments: last state (some lines and columns)
Crystal: 28 atoms, lattice volume = 384.772 Å³
Starting moments: Σ|m| = 6.19 μB on 5 of 28 sites
SCF iter   1: dr2=9.90e1  M=6.000 μB ∫|m|=6.651 μB
SCF iter   2: dr2=5.31e1  M=4.000 μB ∫|m|=5.448 μB
SCF iter  10: F=-36110.604898 eV  dr2=5.77e-2  M=6.000 μB ∫|m|=7.706 μB
SCF iter  19: F=-36110.644237 eV  dr2=5.78e-6  M=6.000 μB ∫|m|=7.949 μB
SCF converged after 19 iterations
Magnetization: 6.0000 μB (117.0000 up, 111.0000 down)
Absolute magnetization: 7.9633 μB (∫|ρ↑−ρ↓|, with the PAW one-centre terms)
E sigma→0 (E₀):  -36110.644237 eV
